# A search for the first reaction for S1: GdTlSnS4

Its self-consistent runs, the preliminary ones and those for corrections included. Energies and band edges depend on the cutoff and k-points, and different programs and functionals share no zero
| Program | Functional | Cutoff (eV) | Cell | Å³/atom | k-points | Energy (eV) | Pressure (GPa) | Largest force (eV/Å) |
| --- | --- | --- | --- | --- | --- | --- | --- | --- |
| VASP | r2scan+rvv10 (spin) | 500 | Sn1S2 | 24.405 | 12 | −41.48978 |  | 0.0023 |
| VASP | r2scan+rvv10 | 600 | Sn1S2 | 23.222 | 12 | −41.50571 | −0.036 | 0.0010 |
| VASP | r2scan+rvv10 | 600 | Sn1S2 | 23.222 | 40 | −41.52366 | −0.042 | 0.0206 |
| VASP | r2scan+rvv10 (spin) | 500 | Gd1Tl1S2 | 26.816 | 8 | −115.31315 |  | 0.0099 |
| VASP | r2scan+rvv10 (spin) | 600 | Gd1Tl1S2 | 26.364 | 8 | −115.31267 | 0.009 | 0.0003 |
| VASP | r2scan+rvv10 (spin) | 500 | Gd2Tl2S4 | 26.364 | 13 | −230.63573 |  | 0.0075 |
| VASP | r2scan+rvv10 (spin) | 500 | Gd1Tl1S2 | 26.364 | 10 | −115.31484 |  | 0.0019 |
| VASP | r2scan+rvv10 (spin) | 500 | Gd1Tl1S2 | 26.364 | 8 | −115.31919 |  | 0.0108 |
| VASP | r2scan+rvv10 (spin) | 500 | Gd2Tl2S4 | 26.364 | 5 | −230.63756 |  | 0.0075 |
| VASP | r2scan+rvv10 (spin) | 500 | Gd1Tl1S2 | 26.364 | 10 | −115.31837 |  | 0.0066 |
| VASP | r2scan+rvv10 (spin) | 500 | Gd2Tl2S4 | 26.364 | 21 | −230.63597 |  | 0.0062 |
| VASP | r2scan+rvv10 (spin) | 500 | Gd1Tl1S2 | 26.364 | 20 | −115.31458 |  | 0.0015 |
| VASP | r2scan+rvv10 (spin) | 600 | Gd1Tl1S2 | 26.364 | 32 | −115.33182 | −0.057 | 0.0052 |
| VASP | r2scan+rvv10 (spin) | 500 | Ga2P6 | 17.612 | 8 | −75.95983 |  | 0.2779 |
| VASP | r2scan+rvv10 | 600 | Ga2P6 | 17.516 | 12 | −75.99695 | 0.045 | 0.0130 |
| VASP | r2scan+rvv10 | 600 | Ga2P6 | 17.516 | 58 | −76.08283 | 0.142 | 0.0573 |
| VASP | r2scan+rvv10 (spin) | 500 | Ga1P1 | 20.194 | 10 | −20.81963 |  | 0.0000 |
| VASP | r2scan+rvv10 | 600 | Ga1P1 | 20.194 | 8 | −20.72876 | −0.029 | 0.0000 |
| VASP | r2scan+rvv10 | 600 | Ga1P1 | 20.194 | 29 | −20.86275 | −0.456 | 0.0000 |
| VASP | r2scan+rvv10 (spin) | 500 | Ga2P2 | 20.225 | 10 | −41.63101 |  | 0.0260 |
| VASP | r2scan+rvv10 | 600 | Ga2P2 | 20.152 | 8 | −41.53986 | 0.024 | 0.0051 |
| VASP | r2scan+rvv10 | 600 | Ga2P2 | 20.152 | 30 | −41.68627 | −0.247 | 0.0084 |
| VASP | r2scan+rvv10 (spin) | 500 | Ga2P2 | 20.269 | 10 | −41.11311 |  | 0.0640 |
| VASP | r2scan+rvv10 | 600 | Ga2P2 | 20.173 | 10 | −41.11874 | −0.017 | 0.0066 |
| VASP | r2scan+rvv10 | 600 | Ga2P2 | 20.173 | 35 | −41.12579 | 0.034 | 0.0225 |
| VASP | r2scan+rvv10 (spin) | 500 | Sn4S4 | 25.515 | 10 | −132.72158 |  | 0.0252 |
| VASP | r2scan+rvv10 | 600 | Sn4S4 | 24.642 | 8 | −132.74426 | 0.032 | 0.0032 |
| VASP | r2scan+rvv10 | 600 | Sn4S4 | 24.642 | 27 | −132.76721 | 0.040 | 0.0613 |
| VASP | r2scan+rvv10 (spin) | 500 | Gd6Ga2S12 | 23.576 | 7 | −397.54378 |  | 0.0810 |
| VASP | r2scan+rvv10 (spin) | 600 | Gd6Ga2S12 | 23.172 | 5 | −397.62827 | 0.083 | 0.0126 |
| VASP | r2scan+rvv10 (spin) | 500 | Gd6Ga2S12 | 23.172 | 6 | −397.57061 |  | 0.0316 |
| VASP | r2scan+rvv10 (spin) | 500 | Gd6Ga2S12 | 23.172 | 6 | −397.56152 |  | 0.0291 |
| VASP | r2scan+rvv10 (spin) | 500 | Gd6Ga2S12 | 23.172 | 6 | −397.56627 |  | 0.0300 |
| VASP | r2scan+rvv10 (spin) | 600 | Gd6Ga2S12 | 23.172 | 14 | −397.65191 | −0.009 | 0.0300 |
| VASP | r2scan+rvv10 (spin) | 500 | Tl8Ga8S16 | 25.300 | 4 | −658.40316 |  | 0.0511 |
| VASP | r2scan+rvv10 | 600 | Tl8Ga8S16 | 24.632 | 4 | −658.50307 | 0.040 | 0.0044 |
| VASP | r2scan+rvv10 | 600 | Tl8Ga8S16 | 24.632 | 12 | −658.54543 | 0.075 | 0.0114 |
| VASP | r2scan+rvv10 (spin) | 500 | Tl16P8S24 | 28.560 | 3 | −1123.88682 |  | 0.0844 |
| VASP | r2scan+rvv10 | 600 | Tl16P8S24 | 26.713 | 3 | −1124.30812 | 0.012 | 0.0123 |
| VASP | r2scan+rvv10 | 600 | Tl16P8S24 | 26.713 | 10 | −1124.28368 | 0.054 | 0.0234 |
| VASP | r2scan+rvv10 (spin) | 500 | Gd16S24 | 26.689 | 3 | −926.32195 |  | 0.0256 |
| VASP | r2scan+rvv10 (spin) | 600 | Gd16S24 | 26.158 | 3 | −926.57371 | 0.021 | 0.0214 |
| VASP | r2scan+rvv10 (spin) | 500 | Gd16S24 | 26.158 | 3 | −926.43644 |  | 0.0224 |
| VASP | r2scan+rvv10 (spin) | 500 | Gd16S24 | 26.158 | 3 | −926.41032 |  | 0.0192 |
| VASP | r2scan+rvv10 (spin) | 500 | Gd16S24 | 26.158 | 5 | −926.45363 |  | 0.0224 |
| VASP | r2scan+rvv10 (spin) | 600 | Gd16S24 | 26.158 | 8 | −926.61543 | 0.023 | 0.0226 |
| VASP | r2scan+rvv10 (spin) | 500 | Gd8P8S32 | 23.714 | 3 | −702.28582 |  | 0.1454 |
| VASP | r2scan+rvv10 (spin) | 600 | Gd8P8S32 | 22.799 | 3 | −702.62280 | 0.056 | 0.0076 |
| VASP | r2scan+rvv10 (spin) | 500 | Gd8P8S32 | 22.799 | 3 | −702.51956 |  | 0.0111 |
| VASP | r2scan+rvv10 (spin) | 500 | Gd8P8S32 | 22.799 | 3 | −702.52159 |  | 0.0114 |
| VASP | r2scan+rvv10 (spin) | 500 | Gd8P8S32 | 22.799 | 3 | −702.53045 |  | 0.0132 |
| VASP | r2scan+rvv10 (spin) | 500 | Gd8P8S32 | 22.799 | 3 | −702.52562 |  | 0.0133 |
| VASP | r2scan+rvv10 (spin) | 600 | Gd8P8S32 | 22.799 | 6 | −702.66065 | 0.088 | 0.0123 |
